# Tests for magnetic moments: Na15TaVSbO15

The nominal charges in Na15TaVSbO15 are Na +1, Ta +5, V +5, Sb +5 and O -2.

Our DFT code, spin-polarised r²SCAN, polymorph F2 (state F2-1), seeded moments: parallel (some lines and columns)
Crystal: 33 atoms, lattice volume = 441.527 Å³
Starting moments: Σ|m| = 33 μB on 33 of 33 sites
SCF iter   1: F=-50232.378539 eV  dr2=3.17e1  M=0.000 μB ∫|m|=4.401 μB
SCF iter   2: F=-50240.586365 eV  dr2=1.40e1  M=0.000 μB ∫|m|=3.276 μB
SCF iter  11: F=-50245.286632 eV  dr2=1.05e-4  M=0.000 μB ∫|m|=0.050 μB
SCF iter  20: F=-50245.286795 eV  dr2=3.48e-11  M=0.000 μB ∫|m|=0.000 μB
SCF converged after 20 iterations
Magnetization: 0.0000 μB (133.0000 up, 133.0000 down)
Absolute magnetization: 0.0000 μB (∫|ρ↑−ρ↓|, with the PAW one-centre terms)
E sigma→0 (E₀):  -50245.286795 eV

Our DFT code, spin-polarised r²SCAN, polymorph F2 (state F2-1), seeded moments: opposed 1 (some lines and columns)
Crystal: 33 atoms, lattice volume = 441.527 Å³
Starting moments: Σ|m| = 33 μB on 33 of 33 sites
SCF iter   1: F=-50231.903906 eV  dr2=3.14e1  M=0.000 μB ∫|m|=5.567 μB
SCF iter   2: F=-50240.152340 eV  dr2=1.39e1  M=0.000 μB ∫|m|=4.528 μB
SCF iter  11: F=-50245.286619 eV  dr2=1.67e-4  M=0.000 μB ∫|m|=0.032 μB
SCF iter  21: F=-50245.286795 eV  dr2=8.45e-12  M=0.000 μB ∫|m|=0.000 μB
SCF converged after 21 iterations
Magnetization: 0.0000 μB (133.0000 up, 133.0000 down)
Absolute magnetization: 0.0000 μB (∫|ρ↑−ρ↓|, with the PAW one-centre terms)
E sigma→0 (E₀):  -50245.286795 eV

Our DFT code, spin-polarised r²SCAN, polymorph F2 (state F2-1), seeded moments: opposed 2 (some lines and columns)
Crystal: 33 atoms, lattice volume = 441.527 Å³
Starting moments: Σ|m| = 33 μB on 33 of 33 sites
SCF iter   1: F=-50231.980814 eV  dr2=3.14e1  M=0.000 μB ∫|m|=4.993 μB
SCF iter   2: F=-50240.228979 eV  dr2=1.38e1  M=0.000 μB ∫|m|=4.039 μB
SCF iter  11: F=-50245.286675 eV  dr2=1.18e-4  M=0.000 μB ∫|m|=0.028 μB
SCF iter  21: F=-50245.286795 eV  dr2=6.47e-12  M=0.000 μB ∫|m|=0.000 μB
SCF converged after 21 iterations
Magnetization: 0.0000 μB (133.0000 up, 133.0000 down)
Absolute magnetization: 0.0000 μB (∫|ρ↑−ρ↓|, with the PAW one-centre terms)
E sigma→0 (E₀):  -50245.286795 eV

Our DFT code, spin-polarised r²SCAN, polymorph F3 (state F3-1), seeded moments: parallel (some lines and columns)
Crystal: 33 atoms, lattice volume = 441.425 Å³
Starting moments: Σ|m| = 33 μB on 33 of 33 sites
SCF iter   1: F=-50232.207968 eV  dr2=3.17e1  M=0.000 μB ∫|m|=4.410 μB
SCF iter   2: F=-50240.500047 eV  dr2=1.39e1  M=0.000 μB ∫|m|=3.280 μB
SCF iter  11: F=-50245.198555 eV  dr2=8.92e-5  M=0.000 μB ∫|m|=0.039 μB
SCF iter  20: F=-50245.198680 eV  dr2=2.10e-11  M=0.000 μB ∫|m|=0.000 μB
SCF converged after 20 iterations
Magnetization: 0.0000 μB (133.0000 up, 133.0000 down)
Absolute magnetization: 0.0000 μB (∫|ρ↑−ρ↓|, with the PAW one-centre terms)
E sigma→0 (E₀):  -50245.198680 eV

Our DFT code, spin-polarised r²SCAN, polymorph F3 (state F3-1), seeded moments: opposed 1 (some lines and columns)
Crystal: 33 atoms, lattice volume = 441.425 Å³
Starting moments: Σ|m| = 33 μB on 33 of 33 sites
SCF iter   1: F=-50231.735368 eV  dr2=3.15e1  M=0.000 μB ∫|m|=5.531 μB
SCF iter   2: F=-50240.045527 eV  dr2=1.39e1  M=0.000 μB ∫|m|=4.491 μB
SCF iter  11: F=-50245.198525 eV  dr2=1.30e-4  M=0.000 μB ∫|m|=0.033 μB
SCF iter  21: F=-50245.198680 eV  dr2=9.37e-12  M=0.000 μB ∫|m|=0.000 μB
SCF converged after 21 iterations
Magnetization: 0.0000 μB (133.0000 up, 133.0000 down)
Absolute magnetization: 0.0000 μB (∫|ρ↑−ρ↓|, with the PAW one-centre terms)
E sigma→0 (E₀):  -50245.198680 eV

Our DFT code, spin-polarised r²SCAN, polymorph F3 (state F3-1), seeded moments: opposed 2 (some lines and columns)
Crystal: 33 atoms, lattice volume = 441.425 Å³
Starting moments: Σ|m| = 33 μB on 33 of 33 sites
SCF iter   1: F=-50231.835637 eV  dr2=3.14e1  M=0.000 μB ∫|m|=5.094 μB
SCF iter   2: F=-50240.129365 eV  dr2=1.39e1  M=0.000 μB ∫|m|=4.116 μB
SCF iter  11: F=-50245.198504 eV  dr2=1.17e-4  M=0.000 μB ∫|m|=0.046 μB
SCF iter  20: F=-50245.198680 eV  dr2=2.89e-11  M=0.000 μB ∫|m|=0.000 μB
SCF converged after 20 iterations
Magnetization: 0.0000 μB (133.0000 up, 133.0000 down)
Absolute magnetization: 0.0000 μB (∫|ρ↑−ρ↓|, with the PAW one-centre terms)
E sigma→0 (E₀):  -50245.198680 eV

Our DFT code, spin-polarised r²SCAN, polymorph S19, seeded moments: parallel (some lines and columns)
Crystal: 33 atoms, lattice volume = 443.144 Å³
Starting moments: Σ|m| = 33 μB on 33 of 33 sites
SCF iter   1: F=-50232.170650 eV  dr2=3.16e1  M=0.000 μB ∫|m|=4.408 μB
SCF iter   2: F=-50240.348730 eV  dr2=1.40e1  M=0.000 μB ∫|m|=3.284 μB
SCF iter  11: F=-50245.052285 eV  dr2=8.02e-5  M=0.000 μB ∫|m|=0.033 μB
SCF iter  20: F=-50245.052389 eV  dr2=1.82e-11  M=0.000 μB ∫|m|=0.000 μB
SCF converged after 20 iterations
Magnetization: 0.0000 μB (133.0000 up, 133.0000 down)
Absolute magnetization: 0.0000 μB (∫|ρ↑−ρ↓|, with the PAW one-centre terms)
E sigma→0 (E₀):  -50245.052389 eV

Our DFT code, spin-polarised r²SCAN, polymorph S19, seeded moments: opposed 1 (some lines and columns)
Crystal: 33 atoms, lattice volume = 443.144 Å³
Starting moments: Σ|m| = 33 μB on 33 of 33 sites
SCF iter   1: F=-50231.670632 eV  dr2=3.13e1  M=0.000 μB ∫|m|=5.499 μB
SCF iter   2: F=-50239.970123 eV  dr2=1.38e1  M=0.000 μB ∫|m|=4.504 μB
SCF iter  11: F=-50245.052157 eV  dr2=1.97e-4  M=0.000 μB ∫|m|=0.043 μB
SCF iter  21: F=-50245.052389 eV  dr2=8.11e-12  M=0.000 μB ∫|m|=0.000 μB
SCF converged after 21 iterations
Magnetization: 0.0000 μB (133.0000 up, 133.0000 down)
Absolute magnetization: 0.0000 μB (∫|ρ↑−ρ↓|, with the PAW one-centre terms)
E sigma→0 (E₀):  -50245.052389 eV

Our DFT code, spin-polarised r²SCAN, polymorph S19, seeded moments: opposed 2 (some lines and columns)
Crystal: 33 atoms, lattice volume = 443.144 Å³
Starting moments: Σ|m| = 33 μB on 33 of 33 sites
SCF iter   1: F=-50231.736287 eV  dr2=3.13e1  M=0.000 μB ∫|m|=5.226 μB
SCF iter   2: F=-50239.984778 eV  dr2=1.38e1  M=0.000 μB ∫|m|=4.215 μB
SCF iter  11: F=-50245.052215 eV  dr2=1.60e-4  M=0.000 μB ∫|m|=0.035 μB
SCF iter  21: F=-50245.052389 eV  dr2=1.01e-11  M=0.000 μB ∫|m|=0.000 μB
SCF converged after 21 iterations
Magnetization: 0.0000 μB (133.0000 up, 133.0000 down)
Absolute magnetization: 0.0000 μB (∫|ρ↑−ρ↓|, with the PAW one-centre terms)
E sigma→0 (E₀):  -50245.052389 eV

Our DFT code, spin-polarised r²SCAN, polymorph S23, seeded moments: parallel (some lines and columns)
Crystal: 33 atoms, lattice volume = 442.485 Å³
Starting moments: Σ|m| = 33 μB on 33 of 33 sites
SCF iter   1: F=-50232.125931 eV  dr2=3.16e1  M=0.000 μB ∫|m|=4.412 μB
SCF iter   2: F=-50240.364147 eV  dr2=1.39e1  M=0.000 μB ∫|m|=3.286 μB
SCF iter  11: F=-50245.043097 eV  dr2=1.21e-4  M=0.000 μB ∫|m|=0.048 μB
SCF iter  20: F=-50245.043264 eV  dr2=3.22e-11  M=0.000 μB ∫|m|=0.000 μB
SCF converged after 20 iterations
Magnetization: 0.0000 μB (133.0000 up, 133.0000 down)
Absolute magnetization: 0.0000 μB (∫|ρ↑−ρ↓|, with the PAW one-centre terms)
E sigma→0 (E₀):  -50245.043264 eV

Our DFT code, spin-polarised r²SCAN, polymorph S23, seeded moments: opposed 1 (some lines and columns)
Crystal: 33 atoms, lattice volume = 442.485 Å³
Starting moments: Σ|m| = 33 μB on 33 of 33 sites
SCF iter   1: F=-50231.567073 eV  dr2=3.14e1  M=0.000 μB ∫|m|=5.402 μB
SCF iter   2: F=-50239.896465 eV  dr2=1.39e1  M=0.000 μB ∫|m|=4.356 μB
SCF iter  11: F=-50245.043073 eV  dr2=1.76e-4  M=0.000 μB ∫|m|=0.036 μB
SCF iter  21: F=-50245.043264 eV  dr2=8.76e-12  M=0.000 μB ∫|m|=0.000 μB
SCF converged after 21 iterations
Magnetization: 0.0000 μB (133.0000 up, 133.0000 down)
Absolute magnetization: 0.0000 μB (∫|ρ↑−ρ↓|, with the PAW one-centre terms)
E sigma→0 (E₀):  -50245.043264 eV

Our DFT code, spin-polarised r²SCAN, polymorph S23, seeded moments: opposed 2 (some lines and columns)
Crystal: 33 atoms, lattice volume = 442.485 Å³
Starting moments: Σ|m| = 33 μB on 33 of 33 sites
SCF iter   1: F=-50231.680070 eV  dr2=3.13e1  M=0.000 μB ∫|m|=5.306 μB
SCF iter   2: F=-50239.939522 eV  dr2=1.39e1  M=0.000 μB ∫|m|=4.296 μB
SCF iter  11: F=-50245.043063 eV  dr2=1.89e-4  M=0.000 μB ∫|m|=0.036 μB
SCF iter  21: F=-50245.043264 eV  dr2=9.22e-12  M=0.000 μB ∫|m|=0.000 μB
SCF converged after 21 iterations
Magnetization: 0.0000 μB (133.0000 up, 133.0000 down)
Absolute magnetization: 0.0000 μB (∫|ρ↑−ρ↓|, with the PAW one-centre terms)
E sigma→0 (E₀):  -50245.043264 eV

Our DFT code, spin-polarised r²SCAN, polymorph S4 (state S28), seeded moments: parallel (some lines and columns)
Crystal: 33 atoms, lattice volume = 445.518 Å³
Starting moments: Σ|m| = 33 μB on 33 of 33 sites
SCF iter   1: F=-50232.190200 eV  dr2=3.16e1  M=0.000 μB ∫|m|=4.420 μB
SCF iter   2: F=-50240.219686 eV  dr2=1.42e1  M=0.000 μB ∫|m|=3.289 μB
SCF iter  11: F=-50245.013992 eV  dr2=1.17e-4  M=0.000 μB ∫|m|=0.053 μB
SCF iter  20: F=-50245.014172 eV  dr2=3.05e-11  M=0.000 μB ∫|m|=0.000 μB
SCF converged after 20 iterations
Magnetization: 0.0000 μB (133.0000 up, 133.0000 down)
Absolute magnetization: 0.0000 μB (∫|ρ↑−ρ↓|, with the PAW one-centre terms)
E sigma→0 (E₀):  -50245.014172 eV

Our DFT code, spin-polarised r²SCAN, polymorph S4 (state S28), seeded moments: opposed 1 (some lines and columns)
Crystal: 33 atoms, lattice volume = 445.518 Å³
Starting moments: Σ|m| = 33 μB on 33 of 33 sites
SCF iter   1: F=-50231.680057 eV  dr2=3.13e1  M=0.000 μB ∫|m|=5.563 μB
SCF iter   2: F=-50239.818458 eV  dr2=1.40e1  M=0.000 μB ∫|m|=4.528 μB
SCF iter  11: F=-50245.014013 eV  dr2=1.37e-4  M=0.000 μB ∫|m|=0.034 μB
SCF iter  21: F=-50245.014172 eV  dr2=7.49e-12  M=0.000 μB ∫|m|=0.000 μB
SCF converged after 21 iterations
Magnetization: 0.0000 μB (133.0000 up, 133.0000 down)
Absolute magnetization: 0.0000 μB (∫|ρ↑−ρ↓|, with the PAW one-centre terms)
E sigma→0 (E₀):  -50245.014172 eV

Our DFT code, spin-polarised r²SCAN, polymorph S4 (state S28), seeded moments: opposed 2 (some lines and columns)
Crystal: 33 atoms, lattice volume = 445.518 Å³
Starting moments: Σ|m| = 33 μB on 33 of 33 sites
SCF iter   1: F=-50231.755841 eV  dr2=3.13e1  M=0.000 μB ∫|m|=5.161 μB
SCF iter   2: F=-50239.855399 eV  dr2=1.41e1  M=0.000 μB ∫|m|=4.173 μB
SCF iter  11: F=-50245.014016 eV  dr2=1.45e-4  M=0.000 μB ∫|m|=0.033 μB
SCF iter  21: F=-50245.014172 eV  dr2=9.21e-12  M=0.000 μB ∫|m|=0.000 μB
SCF converged after 21 iterations
Magnetization: 0.0000 μB (133.0000 up, 133.0000 down)
Absolute magnetization: 0.0000 μB (∫|ρ↑−ρ↓|, with the PAW one-centre terms)
E sigma→0 (E₀):  -50245.014172 eV

Our DFT code, spin-polarised r²SCAN, polymorph S5, seeded moments: parallel (some lines and columns)
Crystal: 33 atoms, lattice volume = 442.359 Å³
Starting moments: Σ|m| = 33 μB on 33 of 33 sites
SCF iter   1: F=-50232.121789 eV  dr2=3.18e1  M=0.000 μB ∫|m|=4.412 μB
SCF iter   2: F=-50240.467944 eV  dr2=1.40e1  M=0.000 μB ∫|m|=3.284 μB
SCF iter  11: F=-50245.171135 eV  dr2=8.37e-5  M=0.000 μB ∫|m|=0.041 μB
SCF iter  20: F=-50245.171262 eV  dr2=2.23e-11  M=0.000 μB ∫|m|=0.000 μB
SCF converged after 20 iterations
Magnetization: 0.0000 μB (133.0000 up, 133.0000 down)
Absolute magnetization: 0.0000 μB (∫|ρ↑−ρ↓|, with the PAW one-centre terms)
E sigma→0 (E₀):  -50245.171262 eV

Our DFT code, spin-polarised r²SCAN, polymorph S5, seeded moments: opposed 1 (some lines and columns)
Crystal: 33 atoms, lattice volume = 442.359 Å³
Starting moments: Σ|m| = 33 μB on 33 of 33 sites
SCF iter   1: F=-50231.701903 eV  dr2=3.15e1  M=0.000 μB ∫|m|=5.529 μB
SCF iter   2: F=-50240.042456 eV  dr2=1.39e1  M=0.000 μB ∫|m|=4.507 μB
SCF iter  11: F=-50245.171086 eV  dr2=1.73e-4  M=0.000 μB ∫|m|=0.033 μB
SCF iter  21: F=-50245.171262 eV  dr2=6.34e-12  M=0.000 μB ∫|m|=0.000 μB
SCF converged after 21 iterations
Magnetization: 0.0000 μB (133.0000 up, 133.0000 down)
Absolute magnetization: 0.0000 μB (∫|ρ↑−ρ↓|, with the PAW one-centre terms)
E sigma→0 (E₀):  -50245.171262 eV

Our DFT code, spin-polarised r²SCAN, polymorph S5, seeded moments: opposed 2 (some lines and columns)
Crystal: 33 atoms, lattice volume = 442.359 Å³
Starting moments: Σ|m| = 33 μB on 33 of 33 sites
SCF iter   1: F=-50231.749143 eV  dr2=3.15e1  M=0.000 μB ∫|m|=5.382 μB
SCF iter   2: F=-50240.112606 eV  dr2=1.38e1  M=0.000 μB ∫|m|=4.361 μB
SCF iter  11: F=-50245.171077 eV  dr2=1.65e-4  M=0.000 μB ∫|m|=0.035 μB
SCF iter  20: F=-50245.171262 eV  dr2=4.59e-11  M=0.000 μB ∫|m|=0.000 μB
SCF converged after 20 iterations
Magnetization: 0.0000 μB (133.0000 up, 133.0000 down)
Absolute magnetization: 0.0000 μB (∫|ρ↑−ρ↓|, with the PAW one-centre terms)
E sigma→0 (E₀):  -50245.171262 eV

Our DFT code, spin-polarised r²SCAN, polymorph S7, seeded moments: parallel (some lines and columns)
Crystal: 33 atoms, lattice volume = 437.944 Å³
Starting moments: Σ|m| = 33 μB on 33 of 33 sites
SCF iter   1: F=-50232.113576 eV  dr2=3.15e1  M=0.000 μB ∫|m|=4.409 μB
SCF iter   2: F=-50240.488107 eV  dr2=1.38e1  M=0.000 μB ∫|m|=3.279 μB
SCF iter  11: F=-50245.157400 eV  dr2=1.07e-4  M=0.000 μB ∫|m|=0.038 μB
SCF iter  20: F=-50245.157529 eV  dr2=1.84e-11  M=0.000 μB ∫|m|=0.000 μB
SCF converged after 20 iterations
Magnetization: 0.0000 μB (133.0000 up, 133.0000 down)
Absolute magnetization: 0.0000 μB (∫|ρ↑−ρ↓|, with the PAW one-centre terms)
E sigma→0 (E₀):  -50245.157529 eV

Our DFT code, spin-polarised r²SCAN, polymorph S7, seeded moments: opposed 1 (some lines and columns)
Crystal: 33 atoms, lattice volume = 437.944 Å³
Starting moments: Σ|m| = 33 μB on 33 of 33 sites
SCF iter   1: F=-50231.719620 eV  dr2=3.11e1  M=0.000 μB ∫|m|=5.333 μB
SCF iter   2: F=-50240.110337 eV  dr2=1.36e1  M=0.000 μB ∫|m|=4.366 μB
SCF iter  11: F=-50245.157350 eV  dr2=1.50e-4  M=0.000 μB ∫|m|=0.040 μB
SCF iter  21: F=-50245.157529 eV  dr2=6.10e-12  M=0.000 μB ∫|m|=0.000 μB
SCF converged after 21 iterations
Magnetization: 0.0000 μB (133.0000 up, 133.0000 down)
Absolute magnetization: 0.0000 μB (∫|ρ↑−ρ↓|, with the PAW one-centre terms)
E sigma→0 (E₀):  -50245.157529 eV

Our DFT code, spin-polarised r²SCAN, polymorph S7, seeded moments: opposed 2 (some lines and columns)
Crystal: 33 atoms, lattice volume = 437.944 Å³
Starting moments: Σ|m| = 33 μB on 33 of 33 sites
SCF iter   1: F=-50231.658502 eV  dr2=3.12e1  M=0.000 μB ∫|m|=5.006 μB
SCF iter   2: F=-50240.114877 eV  dr2=1.37e1  M=0.000 μB ∫|m|=4.061 μB
SCF iter  11: F=-50245.157354 eV  dr2=1.44e-4  M=0.000 μB ∫|m|=0.042 μB
SCF iter  21: F=-50245.157529 eV  dr2=6.22e-12  M=0.000 μB ∫|m|=0.000 μB
SCF converged after 21 iterations
Magnetization: 0.0000 μB (133.0000 up, 133.0000 down)
Absolute magnetization: 0.0000 μB (∫|ρ↑−ρ↓|, with the PAW one-centre terms)
E sigma→0 (E₀):  -50245.157529 eV

Our DFT code, spin-polarised r²SCAN, polymorph S8, seeded moments: parallel (some lines and columns)
Crystal: 33 atoms, lattice volume = 429.882 Å³
Starting moments: Σ|m| = 33 μB on 33 of 33 sites
SCF iter   1: F=-50231.715323 eV  dr2=3.17e1  M=0.000 μB ∫|m|=4.368 μB
SCF iter   2: F=-50240.445365 eV  dr2=1.36e1  M=0.000 μB ∫|m|=3.241 μB
SCF iter  11: F=-50245.130923 eV  dr2=1.11e-4  M=0.000 μB ∫|m|=0.043 μB
SCF iter  20: F=-50245.131067 eV  dr2=2.26e-11  M=0.000 μB ∫|m|=0.000 μB
SCF converged after 20 iterations
Magnetization: 0.0000 μB (133.0000 up, 133.0000 down)
Absolute magnetization: 0.0000 μB (∫|ρ↑−ρ↓|, with the PAW one-centre terms)
E sigma→0 (E₀):  -50245.131067 eV

Our DFT code, spin-polarised r²SCAN, polymorph S8, seeded moments: opposed 1 (some lines and columns)
Crystal: 33 atoms, lattice volume = 429.882 Å³
Starting moments: Σ|m| = 33 μB on 33 of 33 sites
SCF iter   1: F=-50231.243821 eV  dr2=3.13e1  M=0.000 μB ∫|m|=5.306 μB
SCF iter   2: F=-50240.009987 eV  dr2=1.35e1  M=0.000 μB ∫|m|=4.340 μB
SCF iter  11: F=-50245.130856 eV  dr2=1.46e-4  M=0.000 μB ∫|m|=0.050 μB
SCF iter  21: F=-50245.131067 eV  dr2=7.29e-12  M=0.000 μB ∫|m|=0.000 μB
SCF converged after 21 iterations
Magnetization: 0.0000 μB (133.0000 up, 133.0000 down)
Absolute magnetization: 0.0000 μB (∫|ρ↑−ρ↓|, with the PAW one-centre terms)
E sigma→0 (E₀):  -50245.131067 eV

Our DFT code, spin-polarised r²SCAN, polymorph S8, seeded moments: opposed 2 (some lines and columns)
Crystal: 33 atoms, lattice volume = 429.882 Å³
Starting moments: Σ|m| = 33 μB on 33 of 33 sites
SCF iter   1: F=-50231.207377 eV  dr2=3.16e1  M=0.000 μB ∫|m|=4.935 μB
SCF iter   2: F=-50240.069796 eV  dr2=1.36e1  M=0.000 μB ∫|m|=3.918 μB
SCF iter  11: F=-50245.130882 eV  dr2=1.49e-4  M=0.000 μB ∫|m|=0.043 μB
SCF iter  20: F=-50245.131067 eV  dr2=2.28e-11  M=0.000 μB ∫|m|=0.000 μB
SCF converged after 20 iterations
Magnetization: 0.0000 μB (133.0000 up, 133.0000 down)
Absolute magnetization: 0.0000 μB (∫|ρ↑−ρ↓|, with the PAW one-centre terms)
E sigma→0 (E₀):  -50245.131067 eV

Our DFT code, spin-polarised r²SCAN, polymorph S9, seeded moments: parallel (some lines and columns)
Crystal: 33 atoms, lattice volume = 433.168 Å³
Starting moments: Σ|m| = 33 μB on 33 of 33 sites
SCF iter   1: F=-50232.125187 eV  dr2=3.11e1  M=0.000 μB ∫|m|=4.413 μB
SCF iter   2: F=-50240.486348 eV  dr2=1.36e1  M=0.000 μB ∫|m|=3.278 μB
SCF iter  11: F=-50245.128336 eV  dr2=9.61e-5  M=0.000 μB ∫|m|=0.042 μB
SCF iter  20: F=-50245.128472 eV  dr2=2.00e-11  M=0.000 μB ∫|m|=0.000 μB
SCF converged after 20 iterations
Magnetization: 0.0000 μB (133.0000 up, 133.0000 down)
Absolute magnetization: 0.0000 μB (∫|ρ↑−ρ↓|, with the PAW one-centre terms)
E sigma→0 (E₀):  -50245.128472 eV

Our DFT code, spin-polarised r²SCAN, polymorph S9, seeded moments: opposed 1 (some lines and columns)
Crystal: 33 atoms, lattice volume = 433.168 Å³
Starting moments: Σ|m| = 33 μB on 33 of 33 sites
SCF iter   1: F=-50231.654152 eV  dr2=3.08e1  M=0.000 μB ∫|m|=5.276 μB
SCF iter   2: F=-50240.033567 eV  dr2=1.36e1  M=0.000 μB ∫|m|=4.291 μB
SCF iter  11: F=-50245.128275 eV  dr2=1.44e-4  M=0.000 μB ∫|m|=0.047 μB
SCF iter  21: F=-50245.128472 eV  dr2=5.31e-12  M=0.000 μB ∫|m|=0.000 μB
SCF converged after 21 iterations
Magnetization: 0.0000 μB (133.0000 up, 133.0000 down)
Absolute magnetization: 0.0000 μB (∫|ρ↑−ρ↓|, with the PAW one-centre terms)
E sigma→0 (E₀):  -50245.128472 eV

Our DFT code, spin-polarised r²SCAN, polymorph S9, seeded moments: opposed 2 (some lines and columns)
Crystal: 33 atoms, lattice volume = 433.168 Å³
Starting moments: Σ|m| = 33 μB on 33 of 33 sites
SCF iter   1: F=-50231.752075 eV  dr2=3.09e1  M=0.000 μB ∫|m|=4.958 μB
SCF iter   2: F=-50240.186337 eV  dr2=1.34e1  M=0.000 μB ∫|m|=3.999 μB
SCF iter  11: F=-50245.128301 eV  dr2=1.47e-4  M=0.000 μB ∫|m|=0.038 μB
SCF iter  21: F=-50245.128472 eV  dr2=5.40e-12  M=0.000 μB ∫|m|=0.000 μB
SCF converged after 21 iterations
Magnetization: 0.0000 μB (133.0000 up, 133.0000 down)
Absolute magnetization: 0.0000 μB (∫|ρ↑−ρ↓|, with the PAW one-centre terms)
E sigma→0 (E₀):  -50245.128472 eV
